# A search under pressure: Si3SnHgSe9

DFT here is VASP in r²SCAN+rVV10.

S34 at 5 GPa, as DFT relaxed it:
P1; a 6.444, b 6.448, c 18.217, α 84.5, β 88.8, γ 60.2
Si 0.314 0.617 0.059
Si 0.552 0.834 0.408
Si 0.161 0.879 0.314
Si 0.889 0.478 0.562
Si 0.906 0.000 0.967
Si 0.578 0.062 0.811
Sn 0.910 0.396 0.814
Sn 0.557 0.148 0.560
Hg 0.494 0.287 0.239
Hg 0.977 0.293 0.132
Se 0.579 0.691 0.105
Se 0.387 0.245 0.100
Se 0.946 0.909 0.093
Se 0.218 0.822 0.440
Se 0.932 0.123 0.611
Se 0.901 0.489 0.438
Se 0.522 0.844 0.282
Se 0.078 0.636 0.262
Se 0.886 0.261 0.277
Se 0.554 0.179 0.421
Se 0.198 0.496 0.612
Se 0.548 0.768 0.606
Se 0.563 0.008 0.934
Se 0.895 0.358 0.953
Se 0.243 0.677 0.933
Se 0.536 0.417 0.762
Se 0.914 0.774 0.764
Se 0.269 0.038 0.765
Si has 4 Se at 2.19–2.30 Å; Sn has 4 Se at 2.52–2.54 Å; Hg has 4 Se at 2.55–2.81 Å.

VASP's OSZICAR for S34 at 5 GPa, and the stress from its OUTCAR, to which the script adds a correction for the finite basis (the Pulay stress):
       N       E                     dE             d eps       ncg     rms          rms(c)
DAV:   1    -0.463701334447E+03   -0.46370E+03   -0.53505E+00  9480   0.126E+01    0.431E+00
DAV:   2    -0.463600183558E+03    0.10115E+00   -0.41474E-01 10416   0.530E+00    0.306E+00
DAV:   3    -0.463604109950E+03   -0.39264E-02   -0.20722E-01 10392   0.225E+00    0.920E-01
DAV:   4    -0.463600786862E+03    0.33231E-02   -0.29669E-02 10048   0.130E+00    0.600E-01
DAV:   5    -0.463601251531E+03   -0.46467E-03   -0.51192E-03 10056   0.290E-01    0.200E-01
DAV:   6    -0.463600980636E+03    0.27090E-03   -0.98587E-04  9680   0.258E-01    0.455E-02
DAV:   7    -0.463600951349E+03    0.29286E-04   -0.21747E-04  9456   0.683E-02    0.601E-02
DAV:   8    -0.463600927179E+03    0.24171E-04   -0.13707E-05  4544   0.411E-02    0.245E-02
DAV:   9    -0.463600922014E+03    0.51641E-05   -0.64180E-06  4192   0.452E-02
   1 F= -.46360092E+03 E0= -.46360092E+03  d E =-.575048E-16
  in kB      51.18474    51.36122    51.23007     0.19731     0.07614     0.05056
  external pressure =       51.26 kB  Pullay stress =        0.00 kB

S9 at 5 GPa, as DFT relaxed it:
P1; a 6.446, b 6.453, c 18.401, α 85.5, β 80.9, γ 60.2
Si 0.822 0.516 0.058
Si 0.464 0.184 0.406
Si 0.886 0.175 0.314
Si 0.079 0.487 0.561
Si 0.261 0.161 0.967
Si 0.635 0.152 0.810
Sn 0.299 0.816 0.816
Sn 0.415 0.817 0.556
Hg 0.581 0.794 0.236
Hg 0.133 0.817 0.134
Se 0.541 0.428 0.105
Se 0.738 0.875 0.097
Se 0.178 0.214 0.092
Se 0.786 0.186 0.440
Se 0.028 0.822 0.611
Se 0.104 0.517 0.437
Se 0.537 0.221 0.281
Se 0.986 0.436 0.262
Se 0.177 0.806 0.277
Se 0.461 0.834 0.417
Se 0.750 0.459 0.612
Se 0.402 0.180 0.605
Se 0.614 0.163 0.933
Se 0.276 0.807 0.954
Se 0.935 0.492 0.932
Se 0.683 0.819 0.760
Se 0.315 0.458 0.763
Se 0.965 0.183 0.763
Si has 4 Se at 2.19–2.30 Å; Sn has 4 Se at 2.51–2.54 Å; Hg has 4 Se at 2.56–2.80 Å.

VASP's OSZICAR for S9 at 5 GPa, and the stress from its OUTCAR, to which the script adds a correction for the finite basis (the Pulay stress):
       N       E                     dE             d eps       ncg     rms          rms(c)
DAV:   1    -0.463804478369E+03   -0.46380E+03   -0.53056E+00  9456   0.124E+01    0.430E+00
DAV:   2    -0.463701328328E+03    0.10315E+00   -0.41801E-01 10352   0.525E+00    0.306E+00
DAV:   3    -0.463703583613E+03   -0.22553E-02   -0.18923E-01 10384   0.204E+00    0.987E-01
DAV:   4    -0.463701867297E+03    0.17163E-02   -0.23574E-02 10120   0.115E+00    0.508E-01
DAV:   5    -0.463702197333E+03   -0.33004E-03   -0.39632E-03  9752   0.252E-01    0.148E-01
DAV:   6    -0.463701989963E+03    0.20737E-03   -0.77576E-04 10128   0.236E-01    0.503E-02
DAV:   7    -0.463701955535E+03    0.34428E-04   -0.16750E-04  8816   0.573E-02    0.496E-02
DAV:   8    -0.463701934801E+03    0.20734E-04   -0.12818E-05  4616   0.424E-02    0.204E-02
DAV:   9    -0.463701929395E+03    0.54062E-05   -0.62327E-06  4152   0.453E-02
   1 F= -.46370193E+03 E0= -.46370193E+03  d E =-.125089E-32
  in kB      50.15773    50.04744    49.83918     0.06277     0.07547    -0.17103
  external pressure =       50.01 kB  Pullay stress =        0.00 kB

S15 at 5 GPa, as DFT relaxed it:
P1; a 6.438, b 6.443, c 18.484, α 97.8, β 91.2, γ 119.6
Si 0.546 0.219 0.903
Si 0.446 0.243 0.557
Si 0.872 0.565 0.813
Si 0.427 0.576 0.467
Si 0.592 0.000 0.060
Si 0.671 0.796 0.311
Sn 0.006 0.465 0.316
Sn 0.254 0.331 0.054
Hg 0.146 0.178 0.736
Hg 0.091 0.628 0.636
Se 0.725 0.195 0.609
Se 0.088 0.989 0.594
Se 0.503 0.626 0.591
Se 0.195 0.214 0.916
Se 0.890 0.578 0.938
Se 0.562 0.901 0.938
Se 0.219 0.610 0.774
Se 0.558 0.175 0.778
Se 0.769 0.801 0.766
Se 0.913 0.366 0.108
Se 0.644 0.716 0.104
Se 0.269 0.996 0.108
Se 0.073 0.569 0.454
Se 0.748 0.901 0.433
Se 0.418 0.220 0.432
Se 0.622 0.431 0.264
Se 0.346 0.791 0.260
Se 0.998 0.075 0.266
Si has 4 Se at 2.19–2.30 Å; Sn has 4 Se at 2.51–2.54 Å; Hg has 4 Se at 2.56–2.80 Å.

VASP's OSZICAR for S15 at 5 GPa, and the stress from its OUTCAR, to which the script adds a correction for the finite basis (the Pulay stress):
       N       E                     dE             d eps       ncg     rms          rms(c)
DAV:   1    -0.463775969670E+03   -0.46378E+03   -0.53304E+00  9512   0.124E+01    0.431E+00
DAV:   2    -0.463673431439E+03    0.10254E+00   -0.42359E-01 10360   0.531E+00    0.306E+00
DAV:   3    -0.463675522906E+03   -0.20915E-02   -0.19550E-01 10352   0.212E+00    0.936E-01
DAV:   4    -0.463673291671E+03    0.22312E-02   -0.24861E-02  9984   0.121E+00    0.508E-01
DAV:   5    -0.463673655345E+03   -0.36367E-03   -0.42406E-03  9896   0.264E-01    0.159E-01
DAV:   6    -0.463673439193E+03    0.21615E-03   -0.84933E-04  9976   0.248E-01    0.501E-02
DAV:   7    -0.463673402707E+03    0.36486E-04   -0.16311E-04  8800   0.593E-02    0.482E-02
DAV:   8    -0.463673381324E+03    0.21383E-04   -0.13948E-05  4688   0.405E-02    0.198E-02
DAV:   9    -0.463673376281E+03    0.50428E-05   -0.54147E-06  4136   0.437E-02
   1 F= -.46367338E+03 E0= -.46367338E+03  d E =-.437302E-30
  in kB      50.53124    50.55633    50.48103    -0.16115    -0.18106    -0.23957
  external pressure =       50.52 kB  Pullay stress =        0.00 kB

SnSe2 at 5 GPa, as DFT relaxed it:
P-3m1; a 3.769, b 3.769, c 5.773, α 90.0, β 90.0, γ 120.0
Sn 1b 0.000 0.000 0.500
Se 2d 0.667 0.333 0.229
Sn has 6 Se at 2.68 Å.

VASP's OSZICAR for SnSe2 at 5 GPa, and the stress from its OUTCAR, to which the script adds a correction for the finite basis (the Pulay stress):
       N       E                     dE             d eps       ncg     rms          rms(c)
DAV:   1    -0.538726009451E+02   -0.53873E+02   -0.86658E-01  2272   0.846E+00    0.112E+00
DAV:   2    -0.538531618059E+02    0.19439E-01   -0.85459E-02  2304   0.498E+00    0.762E-01
DAV:   3    -0.538555732428E+02   -0.24114E-02   -0.12647E-02  2752   0.954E-01    0.549E-01
DAV:   4    -0.538558744164E+02   -0.30117E-03   -0.23988E-03  2192   0.973E-01    0.195E-01
DAV:   5    -0.538560662439E+02   -0.19183E-03   -0.33099E-04  2336   0.551E-01    0.434E-02
DAV:   6    -0.538560411376E+02    0.25106E-04   -0.94578E-06  2512   0.535E-02    0.120E-02
DAV:   7    -0.538560348908E+02    0.62468E-05   -0.12154E-06  2416   0.801E-03    0.317E-03
DAV:   8    -0.538560332688E+02    0.16220E-05   -0.18790E-07  1696   0.624E-03    0.512E-04
DAV:   9    -0.538560339676E+02   -0.69883E-06   -0.35849E-08  1712   0.149E-03
   1 F= -.53856034E+02 E0= -.53856034E+02  d E =-.757189E-17
  in kB      46.85941    46.85941    49.64882    -0.00000     0.00000    -0.00000
  external pressure =       47.79 kB  Pullay stress =        0.00 kB

SiHg2Se4 at 5 GPa, as DFT relaxed it:
Pc; a 6.426, b 6.559, c 10.084, α 90.0, β 129.2, γ 90.0
Si 2a 0.738 0.171 0.757
Hg 2a 0.225 0.849 0.756
Hg 2a 0.987 0.672 0.013
Se 2a 0.136 0.305 0.980
Se 2a 0.784 0.840 0.718
Se 2a 0.438 0.213 0.802
Se 2a 0.601 0.370 0.531
Si has 4 Se at 2.26 Å; Hg has 4 Se at 2.60–2.69 Å.

VASP's OSZICAR for SiHg2Se4 at 5 GPa, and the stress from its OUTCAR, to which the script adds a correction for the finite basis (the Pulay stress):
       N       E                     dE             d eps       ncg     rms          rms(c)
DAV:   1    -0.330199864358E+03   -0.33020E+03   -0.28033E+00  5056   0.131E+01    0.425E+00
DAV:   2    -0.330149147674E+03    0.50717E-01   -0.22433E-01  5632   0.428E+00    0.257E+00
DAV:   3    -0.330150275925E+03   -0.11283E-02   -0.70402E-02  5544   0.156E+00    0.830E-01
DAV:   4    -0.330149748070E+03    0.52785E-03   -0.10585E-02  5400   0.104E+00    0.469E-01
DAV:   5    -0.330149746849E+03    0.12212E-05   -0.14259E-03  4400   0.162E-01    0.251E-01
DAV:   6    -0.330149620056E+03    0.12679E-03   -0.42600E-04  5528   0.211E-01    0.907E-02
DAV:   7    -0.330149621166E+03   -0.11096E-05   -0.87822E-05  5000   0.417E-02    0.212E-02
DAV:   8    -0.330149622723E+03   -0.15575E-05   -0.34198E-06  2440   0.139E-02
   1 F= -.33014962E+03 E0= -.33014962E+03  d E =-.103069E-10
  in kB      50.47749    49.92532    45.40851     0.00000     0.00000    -0.02152
  external pressure =       48.60 kB  Pullay stress =        0.00 kB

SiSe2 at 5 GPa, as DFT relaxed it:
P-3m1; a 3.435, b 3.435, c 5.742, α 90.0, β 90.0, γ 120.0
Si 1b 0.000 0.000 0.500
Se 2d 0.667 0.333 0.746
Si has 6 Se at 2.44 Å.

VASP's OSZICAR for SiSe2 at 5 GPa, and the stress from its OUTCAR, to which the script adds a correction for the finite basis (the Pulay stress):
       N       E                     dE             d eps       ncg     rms          rms(c)
DAV:   1    -0.381492651524E+02   -0.38149E+02   -0.87824E-01  2816   0.273E+00    0.123E+00
DAV:   2    -0.381142389402E+02    0.35026E-01   -0.16323E-01  2704   0.103E+00    0.847E-01
DAV:   3    -0.381148607934E+02   -0.62185E-03   -0.11524E-02  2912   0.357E-01    0.432E-01
DAV:   4    -0.381151707613E+02   -0.30997E-03   -0.13039E-03  2944   0.135E-01    0.318E-02
DAV:   5    -0.381151740944E+02   -0.33330E-05   -0.47063E-05  2752   0.251E-02    0.869E-03
DAV:   6    -0.381151761282E+02   -0.20339E-05   -0.55099E-06  3072   0.800E-03    0.361E-03
DAV:   7    -0.381151766643E+02   -0.53606E-06   -0.47079E-07  1952   0.249E-03
   1 F= -.38115177E+02 E0= -.38115177E+02  d E =-.287582E-26
  in kB      48.34532    48.34532    50.39212     0.00000     0.00000     0.00000
  external pressure =       49.03 kB  Pullay stress =        0.00 kB
